# Charges and bonding: Sr4Cu8Si5Se3O24, polymorph S8

Calculated with VASP (r²SCAN+rVV10, r²SCAN and HSE06).

The nominal charges in Sr4Cu8Si5Se3O24 are Sr +2, Cu +1, Si +4, Se +4 and O -2.

Charges and bonding of Sr4Cu8Si5Se3O24 in polymorph S8
Structure: S8 (P1), 44 atoms
Method: Bader basins of the density in r²SCAN with rVV10, by critic2

Bader charges (e) and basin volumes (Å³), as each element's mean (± is the change with lighter settings and to HSE06, and at least 0.01)
Sr: +1.66 ± 0.01, nominal charge +2, volume 17.3, sites from +1.63 to +1.68
Si: +3.21 ± 0.02, nominal charge +4, volume 3.0, sites from +3.20 to +3.24
Cu: +0.64 ± 0.01, nominal charge +1, volume 15.3, sites from +0.57 to +0.72
Se: +1.91 ± 0.05, nominal charge +4, volume 15.7, sites from +1.88 to +1.96
O: -1.40 ± 0.01, nominal charge -2, volume 14.9, sites from -1.67 to -1.11
Nominal charges are assumed with the formula, for every polymorph alike, and need not be this structure's oxidation states

Hirshfeld charges (e), as each element's mean
Sr +0.36, Si +0.39, Cu +0.26, Se +0.48, O -0.29

Least density on the line between neighbours (e/Å³), as a mean, with their mean distance and the ELF there
Se–O: 1.37 at 1.73 Å, ELF 0.75
Si–O: 1.06 at 1.63 Å, ELF 0.80
Cu–O: 0.72 at 1.89 Å, ELF 0.20
Cu–Cu: 0.22 at 2.64 Å, ELF 0.19
Sr–O: 0.19 at 2.61 Å, ELF 0.06
Sr–Cu: 0.12 at 2.95 Å, ELF 0.06
Only the outer shell of Si counts in this ELF, which raises it beside that element even where a bond is ionic. A high value there doesn't show covalent bonding.

Range of the smooth density's electrostatic energy at the nuclei, among each element's sites (eV; not core levels: no exchange, correlation or one-centre terms)
Sr 0.23, Si 0.83, Cu 1.36, Se 0.67, O 2.65

Wall time and hardware
Rough PBE steps, only to start the orbitals (for the charges), in VASP at 600 eV, 44 atoms of S8 (P1), 10 k-points, 196 bands: 239 s on 16 CPU cores (AMD EPYC)
r²SCAN+rVV10, self-consistent (for the charges), in VASP at 600 eV, 44 atoms of S8 (P1), 10 k-points, 196 bands: 401 s on 16 CPU cores (AMD EPYC)
r²SCAN+rVV10, ELF of converged orbitals (for the charges), in VASP at 600 eV, 44 atoms of S8 (P1), 10 k-points, 196 bands: 10 s on 16 CPU cores (AMD EPYC)
Rough PBE steps, only to start the orbitals (for the charges' error bars), in VASP at 500 eV, 44 atoms of S8 (P1), 4 k-points, 195 bands: 152 s on 16 CPU cores (AMD EPYC)
r²SCAN, self-consistent (for the charges' error bars), in VASP at 500 eV, 44 atoms of S8 (P1), 4 k-points, 195 bands: 198 s on 16 CPU cores (AMD EPYC)
HSE06, self-consistent from converged r²SCAN orbitals (for the charges' error bars), in VASP at 500 eV, 44 atoms of S8 (P1), 4 k-points, 176 bands: 1654 s on 16 CPU cores (AMD EPYC)
Bader basins in critic2, 44 atoms of S8 (P1), grid 108×120×180: 7.9 s with 16 CPU threads (AMD EPYC)
Hirshfeld charges in critic2, 44 atoms of S8 (P1), grid 108×120×180: 15.6 s with 16 CPU threads (AMD EPYC)
